# Thermal expansion and heat capacity: VBSO3, polymorph S65

The nominal charges in VBSO3 are V +5, B +3, S -2 and O -2.

Thermal expansion and heat capacity of polymorph S65, from harmonic phonons in the learned potential
| At 300 K | Value | Error bar | The bar covers |
| --- | --- | --- | --- |
| Volume expansion, first order (10⁻⁶/K) | 24.1 | ±3.1 | supercell, mesh and strain; the two theories |
| Volume expansion, quasi-harmonic over volume (10⁻⁶/K) | 27.1 | ±3.2 | the two theories; the fit's range |
| Grüneisen parameter, αBV/Cv | 0.54 | ±0.07 | supercell, mesh and strain; the two theories |
| Cp (J/(K mol of atoms)) | 16.45 | ±0.02 | supercell, mesh and strain; the expansion's bar |
| Vibrational entropy (J/(K mol of atoms)) | 16.91 | ±0.01 | supercell, mesh and strain |
| Static bulk modulus (GPa) | 44.2 | ±0.1 | supercell, mesh and strain |
| Bulk modulus, quasi-harmonic over volume (GPa) | 41.7 | ±0.7 | the fit's range |
| Cp (J/(g K)) | 0.696 | ±0.001 | supercell, mesh and strain; the expansion's bar |
| Debye temperature of the hot limit, from the mean square frequency (K) | 1148 | not calculated | nothing |

Linear expansion of S65 at 300 K, to first order (10⁻⁶/K)
| Run | Along a | Along b | Along c | Least principal value | Middle | Greatest |
| --- | --- | --- | --- | --- | --- | --- |
| Main | 2.2 | 4.3 | 14.2 | −0.1 | 4.3 | 19.9 |
| Repeated with other settings | 2.3 | 4.4 | 14.5 | 0.0 | 4.3 | 20.1 |

Against temperature
| T (K) | Volume expansion, first order (10⁻⁶/K) | Volume expansion, quasi-harmonic over volume (10⁻⁶/K) | Cp, first order (J/(g K)) | Bulk modulus, quasi-harmonic over volume (GPa) |
| --- | --- | --- | --- | --- |
| 100 | 12.3 | 13.6 | 0.283 | 43.2 |
| 200 | 20.3 | 22.4 | 0.537 | 42.5 |
| 300 | 24.1 | 27.1 | 0.696 | 41.7 |
| 400 | 26.1 | 30.1 | 0.799 | 40.8 |
| 600 | 28.0 | 34.3 | 0.916 | 38.9 |
| 900 | 29.1 | 39.5 | 0.994 | 35.9 |

Sources of the error bar on the first-order volume expansion of S65, added in quadrature
| Source | Arithmetic | Change (10⁻⁶/K) |
| --- | --- | --- |
| supercell, mesh and strain | 24.40 − 24.07 | 0.33 |
| the two theories | 27.11 − 24.07 | 3.04 |

Limits and warnings
No bar covers anharmonicity beyond the quasi-harmonic level or the functional's error.
The potential has no spins, so magnetic order, its heat capacity and its coupling to the lattice are left out.
No separate long-range electric term is added to the phonons, so the splitting of longitudinal from transverse optical modes is missing at Γ and rough near it.
Values above room temperature assume that the phase survives.

Wall time and hardware
The relaxation and the phonons at rest, under strain and at each volume, with their tests, in the learned potential, for S65 (24 atoms in the cell): 102 s on one H100 and 20 CPU cores, both shared with up to five other calculations.
